# More states and competing phases in DFT: Ra2HoIn2I13

DFT here is VASP in r²SCAN+rVV10.

S20, as DFT relaxed it:
P1; a 7.937, b 10.767, c 11.411, α 100.8, β 110.3, γ 107.4
Ra 0.259 0.323 0.266
Ra 0.586 0.768 0.750
Ho 0.955 0.501 0.468
In 0.839 0.783 0.177
In 0.172 0.147 0.821
I 0.216 0.403 0.958
I 0.092 0.736 0.708
I 0.771 0.284 0.205
I 0.265 0.665 0.396
I 0.662 0.346 0.542
I 0.159 0.006 0.363
I 0.814 0.016 0.607
I 0.846 0.604 0.978
I 0.488 0.134 0.787
I 0.244 0.397 0.606
I 0.695 0.642 0.329
I 0.538 0.857 0.057
I 0.099 0.011 0.999
Ra has 8 or 9 I at 3.53–4.31 Å; Ho has 6 I at 2.91–3.10 Å; In has 4 I at 2.71–2.83 Å.

The relaxation of S20 on the coarser k-mesh, printed by the script:
step   energy/eV  volume/Å³  force/(eV/Å)  pressure/GPa  cycles
   1  -544.39703    856.891        0.4074        -0.529      10
   2  -544.41268    839.859        0.4435         -0.31      11
   3  -544.51929    825.952        0.2649        -0.194      15
   4  -544.53559    817.399        0.2178         0.123      14
   5  -544.55546    827.926        0.1746          0.11      12
   6  -544.55008    828.014        0.1575        -0.008      12
   7  -544.54837     826.41        0.2547        -0.084      11
   8  -544.55537    824.995         0.253        -0.103      12
   9  -544.56425    822.899        0.1238         0.018      12
  10  -544.56089    828.949        0.1573         0.043      11
  11   -544.5747    826.383        0.1046        -0.059      13
  12  -544.57523    827.058        0.0757         0.005      10
  13  -544.57965    822.921        0.0734         0.007      11
  14   -544.5795    825.895         0.086        -0.008      11
  15   -544.5833     824.69        0.0539        -0.012      11
  16  -544.58029    825.187        0.0738         0.004      10
  17  -544.58397    825.695        0.0274         0.008      10
  18  -544.58444    824.683        0.0261         -0.02      12
  19  -544.58508    824.372        0.0217         0.013      11
  20  -544.58519    825.543         0.017        -0.017      14

VASP's OSZICAR for S20, on the final 3×3×3 k-mesh:
       N       E                     dE             d eps       ncg     rms          rms(c)
DAV:   1    -0.544573586060E+03   -0.54457E+03   -0.43358E+00  4888   0.113E+01    0.459E+00
DAV:   2    -0.544587493022E+03   -0.13907E-01   -0.31659E-01  5368   0.454E+00    0.334E+00
DAV:   3    -0.544585591948E+03    0.19011E-02   -0.58894E-02  5368   0.215E+00    0.725E-01
DAV:   4    -0.544586921374E+03   -0.13294E-02   -0.17771E-02  5360   0.779E-01    0.662E-01
DAV:   5    -0.544587042886E+03   -0.12151E-03   -0.17623E-03  5368   0.306E-01    0.652E-01
DAV:   6    -0.544586997210E+03    0.45676E-04   -0.39862E-04  5360   0.148E-01    0.453E-01
DAV:   7    -0.544586946159E+03    0.51051E-04   -0.80735E-04  5336   0.191E-01    0.388E-01
DAV:   8    -0.544586944161E+03    0.19980E-05   -0.21814E-04  4696   0.765E-02    0.296E-01
DAV:   9    -0.544586948048E+03   -0.38876E-05   -0.23562E-05  3128   0.387E-02
   1 F= -.54458695E+03 E0= -.54458695E+03  d E =-.502422E-28

S30, as DFT relaxed it:
P1; a 7.938, b 10.764, c 11.426, α 100.8, β 110.3, γ 107.4
Ra 0.260 0.322 0.265
Ra 0.585 0.769 0.750
Ho 0.955 0.500 0.467
In 0.838 0.783 0.177
In 0.171 0.145 0.821
I 0.217 0.402 0.957
I 0.091 0.734 0.708
I 0.773 0.283 0.204
I 0.265 0.665 0.396
I 0.662 0.343 0.540
I 0.158 0.005 0.362
I 0.814 0.014 0.607
I 0.846 0.604 0.978
I 0.487 0.131 0.785
I 0.245 0.397 0.606
I 0.695 0.641 0.329
I 0.536 0.856 0.058
I 0.099 0.010 0.999
Ra has 8 or 9 I at 3.53–4.32 Å; Ho has 6 I at 2.91–3.10 Å; In has 4 I at 2.71–2.82 Å.

The relaxation of S30 on the coarser k-mesh, printed by the script:
step   energy/eV  volume/Å³  force/(eV/Å)  pressure/GPa  cycles
   1  -544.40644    855.944        0.3932         -0.52      10
   2  -544.42163    838.931        0.4185        -0.304      11
   3  -544.52196    824.042        0.2535        -0.147      15
   4  -544.52916     816.77          0.21         0.148      15
   5  -544.55289    828.673        0.1922         0.094      14
   6   -544.5524    825.953         0.205        -0.042      11
   7  -544.53283    824.832        0.3933        -0.042      11
   8  -544.55833    823.493        0.2363        -0.094      12
   9  -544.57621    822.623        0.0718         0.014      12
  10  -544.57199    829.568        0.1121        -0.038      15
  11  -544.57779    822.437        0.0835         0.002      14
  12  -544.57993    825.523        0.0726         0.015      10
  13  -544.58335    826.284        0.0526        -0.013      11
  14   -544.5821    823.612         0.043        -0.007      11
  15  -544.58375    824.563        0.0404         0.016      11
  16  -544.58479    824.865        0.0211        -0.015      11
  17  -544.58475    825.031        0.0247             0      10
  18  -544.58505    825.196        0.0155          0.02      10
  19  -544.58521    826.116        0.0096        -0.016      12

VASP's OSZICAR for S30, on the final 3×3×3 k-mesh:
       N       E                     dE             d eps       ncg     rms          rms(c)
DAV:   1    -0.544573638490E+03   -0.54457E+03   -0.43460E+00  4904   0.112E+01    0.459E+00
DAV:   2    -0.544587442018E+03   -0.13804E-01   -0.31475E-01  5352   0.456E+00    0.331E+00
DAV:   3    -0.544585609511E+03    0.18325E-02   -0.60039E-02  5344   0.216E+00    0.692E-01
DAV:   4    -0.544586940727E+03   -0.13312E-02   -0.17991E-02  5344   0.792E-01    0.658E-01
DAV:   5    -0.544587068779E+03   -0.12805E-03   -0.17739E-03  5368   0.311E-01    0.655E-01
DAV:   6    -0.544587042218E+03    0.26560E-04   -0.38554E-04  5376   0.149E-01    0.489E-01
DAV:   7    -0.544586984008E+03    0.58210E-04   -0.89775E-04  5336   0.206E-01    0.462E-01
DAV:   8    -0.544586976982E+03    0.70262E-05   -0.24960E-04  4696   0.842E-02    0.343E-01
DAV:   9    -0.544586982794E+03   -0.58118E-05   -0.27297E-05  3232   0.430E-02    0.356E-01
DAV:  10    -0.544586983522E+03   -0.72801E-06   -0.60905E-06  2624   0.300E-02
   1 F= -.54458698E+03 E0= -.54458698E+03  d E =-.225798E-14

S4, as DFT relaxed it:
P1; a 11.324, b 11.356, c 14.481, α 102.3, β 104.9, γ 101.7
Ra 0.369 0.336 0.630
Ra 0.068 0.056 0.801
Ra 0.830 0.806 0.060
Ra 0.635 0.609 0.327
Ho 0.016 0.016 0.474
Ho 0.459 0.515 0.995
In 0.701 0.265 0.438
In 0.938 0.241 0.075
In 0.163 0.748 0.946
In 0.464 0.749 0.583
I 0.242 0.605 0.591
I 0.841 0.874 0.565
I 0.184 0.155 0.385
I 0.038 0.249 0.630
I 0.944 0.778 0.312
I 0.635 0.205 0.595
I 0.911 0.291 0.894
I 0.878 0.487 0.478
I 0.035 0.420 0.248
I 0.237 0.979 0.614
I 0.782 0.068 0.344
I 0.924 0.737 0.824
I 0.589 0.559 0.562
I 0.708 0.079 0.052
I 0.327 0.443 0.130
I 0.570 0.610 0.846
I 0.540 0.777 0.129
I 0.391 0.255 0.860
I 0.140 0.737 0.125
I 0.427 0.799 0.402
I 0.330 0.938 0.922
I 0.604 0.938 0.748
I 0.709 0.484 0.095
I 0.206 0.528 0.856
I 0.502 0.264 0.284
I 0.091 0.074 0.067
Ra has 8 or 9 I at 3.54–3.96 Å; Ho has 6 I at 2.91–3.10 Å; In has 4 I at 2.67–2.82 Å.

The relaxation of S4 on the coarser k-mesh, printed by the script:
step    energy/eV  volume/Å³  force/(eV/Å)  pressure/GPa  cycles
   1  -1089.01752   1785.496        0.4663        -0.549      13
   2  -1089.04974   1750.016        0.5275        -0.343      12
   3   -1089.2585   1714.318        0.3753        -0.222      31
   4  -1089.35961     1694.1        0.2803        -0.038      17
   5    -1089.365   1692.965        0.2567         0.108      51
   6  -1089.36362   1702.691        0.2793         0.081      21
   7  -1089.38079   1702.466        0.2084          -0.1      16
   8   -1089.3738   1694.955        0.2332        -0.076      17
   9  -1089.38628    1691.12         0.182         0.027      17
  10  -1089.39808   1697.537        0.2276         0.061      12
  11  -1089.39703   1696.786        0.2195        -0.043      17
  12  -1089.41787   1700.158        0.1187        -0.056      15
  13   -1089.4067   1689.284        0.1296        -0.004      17
  14  -1089.41502   1698.397        0.1484         0.033      14
  15  -1089.41806    1699.19        0.1463        -0.006      15
  16  -1089.41725   1693.869         0.157         0.009       5
  17  -1089.41345   1692.643        0.1724         0.007      21
  18  -1089.42547   1697.849        0.1019         0.023      16
  19  -1089.37802   1689.362        0.1901         0.048      13
  20  -1089.43234    1697.36        0.1348        -0.006      34
  21   -1089.4183   1702.833        0.1625        -0.056      16
  22  -1089.41814   1697.917         0.111         -0.01      22
  23  -1089.43045   1696.856        0.1054         0.013      12
  24  -1089.42546   1702.269        0.1144        -0.034      13
  25   -1089.4333   1699.169        0.0751        -0.037      14
  26  -1089.43244   1695.473        0.1059         -0.02      14
  27  -1089.43599   1694.082        0.0803         0.009      12
  28  -1089.44033   1696.074        0.0613         0.011      12
  29  -1089.44302   1696.708        0.0547        -0.013      12
  30  -1089.44474   1698.942        0.0383        -0.006      12
  31  -1089.54107   1698.942        0.0851         -0.06      12
  32   -1089.5153   1665.185         0.123         0.219      12
  33  -1089.52512   1687.276        0.2311        -0.038      17
  34  -1089.51205   1678.193        0.2611         0.073      15
  35  -1089.52933   1686.656         0.148         0.023      14
  36  -1089.53649   1689.295        0.1067         0.019      15
  37  -1089.54225   1691.265        0.0886         0.008      12
  38  -1089.53009   1687.074        0.1872         0.008      14
  39   -1089.5334   1697.652        0.1166        -0.046      13
  40  -1089.53429   1691.265        0.0934             0      10
  41  -1089.50445   1725.311        0.1131        -0.232      13
  42  -1089.48238   1687.842        0.2421         0.013      14
  43  -1089.52855   1696.058        0.1132        -0.023      12
  44  -1089.52079   1688.068        0.1845         0.027      14
  45  -1089.52802   1696.443        0.1254        -0.018      11
  46  -1089.53029   1692.916        0.0883        -0.005      12
  47  -1089.51933   1693.464        0.1654         -0.01      12
  48  -1089.52549    1693.96        0.1942        -0.015      12
  49  -1089.52866   1690.031        0.1177         0.019      12
  50   -1089.5279   1697.079        0.1157        -0.048      12
  51  -1089.53592   1689.908        0.0817         0.018      12
  52  -1089.53196   1694.099        0.0913        -0.008      11
  53  -1089.53804   1693.332        0.0791        -0.018      12
  54  -1089.53855   1693.566        0.0666        -0.012      11
  55  -1089.53413   1691.392        0.0974         0.002      11
  56  -1089.53632   1689.501         0.082         0.015      12
  57  -1089.53663   1694.689        0.0934        -0.018      11
  58  -1089.54218   1690.372        0.0851         0.008      11
  59  -1089.54249   1693.735        0.0759         0.001      11
  60  -1089.54535   1693.823        0.0427        -0.013      11
  61  -1089.54404   1692.433        0.0533        -0.012      11
  62  -1089.54521   1691.693        0.0429        -0.003      12
  63  -1089.54662   1691.662        0.0318         0.014      11

VASP's OSZICAR for S4, on the final 2×2×2 k-mesh:
       N       E                     dE             d eps       ncg     rms          rms(c)
DAV:   1    -0.108952904484E+04   -0.10895E+04   -0.85396E+00  5820   0.109E+01    0.650E+00
DAV:   2    -0.108955519608E+04   -0.26151E-01   -0.63033E-01  6240   0.481E+00    0.475E+00
DAV:   3    -0.108955185875E+04    0.33373E-02   -0.11979E-01  6240   0.219E+00    0.995E-01
DAV:   4    -0.108955443533E+04   -0.25766E-02   -0.35191E-02  6240   0.802E-01    0.940E-01
DAV:   5    -0.108955466810E+04   -0.23277E-03   -0.36199E-03  6240   0.335E-01    0.933E-01
DAV:   6    -0.108955457307E+04    0.95036E-04   -0.85494E-04  6240   0.166E-01    0.607E-01
DAV:   7    -0.108955446532E+04    0.10775E-03   -0.17107E-03  6240   0.212E-01    0.603E-01
DAV:   8    -0.108955446651E+04   -0.11936E-05   -0.53104E-04  5475   0.848E-02    0.468E-01
DAV:   9    -0.108955447435E+04   -0.78373E-05   -0.54791E-05  3810   0.431E-02
   1 F= -.10895545E+04 E0= -.10895545E+04  d E =-.184420E-23

S5, as DFT relaxed it:
P1; a 11.328, b 11.331, c 16.090, α 92.7, β 110.2, γ 116.3
Ra 0.819 0.776 0.060
Ra 0.325 0.320 0.004
Ra 0.224 0.718 0.504
Ra 0.823 0.280 0.560
Ho 0.754 0.482 0.242
Ho 0.299 0.527 0.742
In 0.959 0.219 0.154
In 0.023 0.868 0.836
In 0.475 0.235 0.655
In 0.507 0.851 0.336
I 0.404 0.613 0.391
I 0.478 0.249 0.216
I 0.041 0.713 0.262
I 0.698 0.410 0.046
I 0.844 0.562 0.443
I 0.688 0.029 0.037
I 0.316 0.026 0.891
I 0.548 0.388 0.537
I 0.854 0.821 0.660
I 0.620 0.656 0.201
I 0.915 0.321 0.297
I 0.700 0.189 0.741
I 0.960 0.029 0.935
I 0.970 0.660 0.924
I 0.088 0.260 0.762
I 0.507 0.777 0.716
I 0.174 0.387 0.546
I 0.421 0.639 0.943
I 0.206 0.016 0.594
I 0.803 0.993 0.424
I 0.118 0.427 0.094
I 0.377 0.844 0.160
I 0.084 0.620 0.701
I 0.515 0.421 0.797
I 0.091 0.081 0.241
I 0.444 0.012 0.435
Ra has 8 I at 3.56–4.00 Å; Ho has 6 I at 2.93–3.07 Å; In has 4 I at 2.68–2.84 Å.

The relaxation of S5 on the coarser k-mesh, printed by the script:
step    energy/eV  volume/Å³  force/(eV/Å)  pressure/GPa  cycles
   1  -1089.18659   1760.217        0.4429        -0.571      12
   2  -1089.22306   1725.239        0.5085        -0.351      12
   3  -1089.40737   1691.924        0.3032        -0.215      17
   4  -1089.47932   1676.911        0.1956        -0.032      17
   5  -1089.48835   1683.699        0.2733         0.082      20
   6  -1089.50136   1693.981        0.1769          0.06      16
   7  -1089.45429   1701.904        0.2483        -0.096      16
   8  -1089.48081   1684.076        0.2449        -0.077      17
   9  -1089.47783    1685.64        0.2321        -0.036       5
  10  -1089.48628   1691.734        0.2814         0.027      18
  11  -1089.46692   1701.321        0.2185        -0.076      16
  12   -1089.5009    1686.61        0.2276        -0.053      16
  13  -1089.49654   1695.697         0.204        -0.032      14
  14  -1089.51675   1697.072        0.1717        -0.026      16
  15  -1089.51677   1697.072        0.1678        -0.015      13
  16  -1089.49877   1663.351        0.1756         0.238      11
  17   -1089.4823   1691.911        0.2612        -0.014      12
  18  -1089.51653   1690.091        0.1702        -0.008      12
  19  -1089.48623   1684.679        0.1982        -0.017      12
  20  -1089.51366   1691.683        0.1507         0.025      12
  21   -1089.4924   1696.544          0.16        -0.021      12
  22  -1089.51367   1684.848         0.148          0.02      13
  23  -1089.48997   1692.743        0.2392        -0.025      12
  24  -1089.48512   1693.565        0.2148         0.014      12
  25  -1089.48024   1689.928        0.2188         0.022      13
  26  -1089.50722   1689.549        0.2551         0.014      13
  27  -1089.49086   1696.185        0.1792        -0.024      16
  28  -1089.50979   1693.556        0.1447        -0.035      17
  29  -1089.51943   1687.284        0.1249         0.028      12
  30  -1089.52373   1690.766        0.1322         0.003      11
  31  -1089.52784   1689.603        0.1056        -0.017      12
  32  -1089.53896   1694.173        0.1235        -0.005      11
  33  -1089.53963   1688.134         0.091         0.003      11
  34  -1089.54246   1687.665        0.0874        -0.006      11
  35  -1089.53714   1692.386          0.11        -0.001      11
  36  -1089.54126   1689.747        0.0832         0.003      11
  37  -1089.54476    1692.15        0.0543         -0.02      11
  38  -1089.54089   1684.795        0.0885          0.03      11
  39  -1089.54815   1689.391        0.0506        -0.014      14
  40  -1089.54799   1686.855        0.0564         0.011      11
  41  -1089.54997   1688.095        0.0295         0.022      11

VASP's OSZICAR for S5, on the final 3×3×2 k-mesh:
       N       E                     dE             d eps       ncg     rms          rms(c)
DAV:   1    -0.108954018708E+04   -0.10895E+04   -0.85628E+00  7320   0.110E+01    0.657E+00
DAV:   2    -0.108956147879E+04   -0.21292E-01   -0.58832E-01  7800   0.465E+00    0.473E+00
DAV:   3    -0.108955810177E+04    0.33770E-02   -0.11979E-01  7800   0.220E+00    0.912E-01
DAV:   4    -0.108956049439E+04   -0.23926E-02   -0.34045E-02  7785   0.782E-01    0.940E-01
DAV:   5    -0.108956075192E+04   -0.25754E-03   -0.35538E-03  7800   0.326E-01    0.952E-01
DAV:   6    -0.108956072674E+04    0.25185E-04   -0.81930E-04  7800   0.158E-01    0.726E-01
DAV:   7    -0.108956056424E+04    0.16250E-03   -0.20521E-03  7680   0.241E-01    0.782E-01
DAV:   8    -0.108956054848E+04    0.15763E-04   -0.69536E-04  6795   0.969E-02    0.568E-01
DAV:   9    -0.108956055856E+04   -0.10081E-04   -0.71116E-05  5160   0.445E-02
   1 F= -.10895606E+04 E0= -.10895606E+04  d E =-.213106E-13

S7, as DFT relaxed it:
P1; a 8.006, b 11.190, c 11.220, α 65.1, β 70.8, γ 70.7
Ra 0.886 0.255 0.749
Ra 0.888 0.728 0.273
Ho 0.477 0.465 0.483
In 0.707 0.189 0.209
In 0.334 0.832 0.852
I 0.182 0.978 0.629
I 0.477 0.700 0.230
I 0.474 0.214 0.722
I 0.878 0.366 0.388
I 0.077 0.557 0.575
I 0.870 0.384 0.004
I 0.187 0.607 0.998
I 0.875 0.984 0.401
I 0.692 0.799 0.816
I 0.564 0.605 0.619
I 0.386 0.317 0.340
I 0.582 0.071 0.092
I 0.137 0.992 0.012
Ra has 8 I at 3.60–3.93 Å; Ho has 6 I at 2.95–3.11 Å; In has 4 I at 2.69–2.81 Å.

The relaxation of S7 on the coarser k-mesh, printed by the script:
step   energy/eV  volume/Å³  force/(eV/Å)  pressure/GPa  cycles
   1  -544.53455    883.077        0.3789        -0.538      10
   2  -544.54343    865.527        0.3961        -0.288      11
   3  -544.63995     850.39        0.2628        -0.123      12
   4  -544.67739    850.891        0.1482        -0.024      12
   5  -544.66741    851.484        0.2593         0.117      12
   6  -544.68244    855.983        0.1581        -0.068      13
   7  -544.69214    842.596        0.1504         0.029      13
   8  -544.68208    840.622        0.2565        -0.034      13
   9  -544.70898    846.605        0.1512        -0.021      11
  10  -544.70646    845.237        0.1443        -0.058      11
  11  -544.72155    844.394        0.1418        -0.086      11
  12  -544.72809    839.666        0.0571         0.005      11
  13  -544.73123     841.26        0.0806        -0.026      10
  14  -544.73173    844.213        0.0623        -0.047      11
  15  -544.73434    839.955        0.0683        -0.019      11
  16  -544.73459    837.735        0.0936         -0.02      11
  17  -544.73799    840.516        0.0428        -0.025      11
  18  -544.73825    840.347        0.0451        -0.019      11
  19  -544.73968    839.831        0.0328        -0.028      11
  20  -544.73988    838.269        0.0345        -0.015      11
  21  -544.74046    837.701        0.0249        -0.012      11
  22  -544.74059    838.207        0.0252         0.008      12
  23  -544.74093    839.015        0.0093        -0.011      14

VASP's OSZICAR for S7, on the final 3×3×3 k-mesh:
       N       E                     dE             d eps       ncg     rms          rms(c)
DAV:   1    -0.544726979370E+03   -0.54473E+03   -0.43223E+00  4824   0.112E+01    0.456E+00
DAV:   2    -0.544742407146E+03   -0.15428E-01   -0.32940E-01  5376   0.468E+00    0.334E+00
DAV:   3    -0.544740892570E+03    0.15146E-02   -0.61974E-02  5368   0.222E+00    0.649E-01
DAV:   4    -0.544742136639E+03   -0.12441E-02   -0.17173E-02  5216   0.765E-01    0.643E-01
DAV:   5    -0.544742282206E+03   -0.14557E-03   -0.19353E-03  5360   0.325E-01    0.641E-01
DAV:   6    -0.544742275325E+03    0.68811E-05   -0.39881E-04  5328   0.153E-01    0.528E-01
DAV:   7    -0.544742194780E+03    0.80544E-04   -0.86982E-04  5320   0.228E-01    0.402E-01
DAV:   8    -0.544742193858E+03    0.92226E-06   -0.26554E-04  4776   0.875E-02    0.301E-01
DAV:   9    -0.544742197235E+03   -0.33765E-05   -0.29465E-05  3464   0.403E-02
   1 F= -.54474220E+03 E0= -.54474220E+03  d E =-.723633E-14

S12, as DFT relaxed it:
P1; a 11.326, b 11.329, c 16.101, α 92.7, β 110.2, γ 116.2
Ra 0.722 0.698 0.009
Ra 0.323 0.261 0.065
Ra 0.318 0.757 0.564
Ra 0.824 0.300 0.509
Ho 0.798 0.508 0.247
Ho 0.253 0.463 0.747
In 0.974 0.216 0.159
In 0.522 0.849 0.340
In 0.458 0.200 0.659
In 0.005 0.832 0.840
I 0.470 0.641 0.429
I 0.587 0.241 0.267
I 0.005 0.759 0.221
I 0.675 0.369 0.051
I 0.920 0.619 0.448
I 0.187 0.010 0.542
I 0.302 0.972 0.928
I 0.617 0.407 0.599
I 0.877 0.826 0.665
I 0.583 0.602 0.205
I 0.014 0.401 0.301
I 0.591 0.062 0.746
I 0.944 0.994 0.940
I 0.902 0.595 0.896
I 0.977 0.230 0.720
I 0.540 0.694 0.767
I 0.195 0.390 0.550
I 0.343 0.542 0.948
I 0.706 0.996 0.099
I 0.815 0.006 0.395
I 0.048 0.369 0.042
I 0.352 0.802 0.165
I 0.119 0.637 0.706
I 0.416 0.303 0.802
I 0.198 0.169 0.247
I 0.461 0.010 0.440
Ra has 8 I at 3.56–4.01 Å; Ho has 6 I at 2.94–3.07 Å; In has 4 I at 2.68–2.84 Å.

The relaxation of S12 on the coarser k-mesh, printed by the script:
step    energy/eV  volume/Å³  force/(eV/Å)  pressure/GPa  cycles
   1  -1089.07553   1769.984        0.3874        -0.577      13
   2  -1089.10542   1734.814         0.454        -0.343      12
   3  -1089.27924   1699.855        0.3238          -0.2      17
   4  -1089.41223   1675.286        0.2138         0.021      37
   5  -1089.44242   1681.958        0.2559         0.114      18
   6  -1089.47897   1697.427        0.2449         0.045      16
   7  -1089.48673   1714.066        0.2116        -0.091      15
   8  -1089.50571   1702.034        0.1472        -0.111      16
   9  -1089.49342   1674.292        0.1908         0.031      16
  10  -1089.50541   1686.331        0.2119         0.035      15
  11  -1089.50621    1689.99        0.1742         0.099      17
  12  -1089.51003   1692.561        0.1499         0.032      17
  13  -1089.52342   1691.384        0.1506        -0.024      13
  14  -1089.51917   1682.018        0.1248         0.045      22
  15  -1089.51631    1692.35        0.1622        -0.002      12
  16   -1089.5236   1691.384        0.1352        -0.014      10
  17  -1089.49157   1657.774        0.1579          0.25      11
  18  -1089.47181   1679.348        0.2393         0.017      14
  19  -1089.50243   1690.777         0.193         0.045      12
  20   -1089.5082   1695.333        0.2294         -0.01      12
  21  -1089.51321   1687.829        0.2327         0.025      16
  22  -1089.50012   1694.883        0.1732        -0.043      16
  23  -1089.48263   1688.984         0.288         0.018      14
  24  -1089.51204    1685.67        0.1299         0.025      17
  25  -1089.50467   1692.002        0.1716        -0.007      15
  26   -1089.4872   1693.931        0.2118        -0.005      12
  27  -1089.52792   1683.778        0.1128         0.022      17
  28  -1089.51868   1694.208        0.1725        -0.007      12
  29  -1089.52871   1694.491        0.1132        -0.021      12
  30  -1089.53168   1689.858        0.1149         0.007      11
  31  -1089.50268   1695.081        0.1725        -0.032      12
  32  -1089.53002   1689.018        0.1097        -0.008      12
  33  -1089.52737   1688.505        0.1758         0.002      12
  34  -1089.53387   1688.187        0.1189         0.008      11
  35  -1089.54135   1692.011        0.1075        -0.021      11
  36  -1089.53512   1684.237        0.1056         0.019      11
  37  -1089.54226   1686.783        0.1092         0.004      11
  38  -1089.54678   1688.744         0.072         0.001      11
  39  -1089.54746   1688.458        0.0582         0.012      11
  40  -1089.54877   1689.896        0.0345        -0.004      11

VASP's OSZICAR for S12, on the final 3×3×2 k-mesh:
       N       E                     dE             d eps       ncg     rms          rms(c)
DAV:   1    -0.108953860266E+04   -0.10895E+04   -0.85584E+00  7320   0.109E+01    0.656E+00
DAV:   2    -0.108956026843E+04   -0.21666E-01   -0.58779E-01  7800   0.463E+00    0.473E+00
DAV:   3    -0.108955682000E+04    0.34484E-02   -0.11910E-01  7800   0.220E+00    0.919E-01
DAV:   4    -0.108955922564E+04   -0.24056E-02   -0.34032E-02  7785   0.785E-01    0.942E-01
DAV:   5    -0.108955948008E+04   -0.25444E-03   -0.35355E-03  7800   0.329E-01    0.951E-01
DAV:   6    -0.108955944560E+04    0.34483E-04   -0.82642E-04  7800   0.157E-01    0.712E-01
DAV:   7    -0.108955928359E+04    0.16201E-03   -0.20058E-03  7725   0.242E-01    0.758E-01
DAV:   8    -0.108955927292E+04    0.10678E-04   -0.67969E-04  6825   0.945E-02    0.555E-01
DAV:   9    -0.108955928257E+04   -0.96505E-05   -0.66852E-05  5025   0.438E-02
   1 F= -.10895593E+04 E0= -.10895593E+04  d E =-.245734E-26

S14, as DFT relaxed it:
P1; a 11.322, b 11.333, c 16.122, α 92.6, β 110.2, γ 116.3
Ra 0.712 0.761 0.938
Ra 0.311 0.322 0.994
Ra 0.209 0.721 0.495
Ra 0.714 0.262 0.438
Ho 0.237 0.513 0.756
Ho 0.780 0.557 0.256
In 0.061 0.806 0.844
In 0.028 0.188 0.163
In 0.576 0.821 0.344
In 0.511 0.172 0.663
I 0.218 0.015 0.608
I 0.028 0.264 0.783
I 0.447 0.780 0.736
I 0.361 0.653 0.953
I 0.111 0.400 0.556
I 0.987 0.652 0.961
I 0.130 0.426 0.108
I 0.846 0.011 0.461
I 0.157 0.194 0.339
I 0.450 0.419 0.798
I 0.021 0.621 0.702
I 0.443 0.959 0.258
I 0.090 0.027 0.063
I 0.731 0.047 0.075
I 0.492 0.327 0.236
I 0.056 0.792 0.284
I 0.836 0.628 0.453
I 0.693 0.481 0.056
I 0.418 0.613 0.405
I 0.565 0.380 0.575
I 0.329 0.025 0.905
I 0.681 0.219 0.838
I 0.916 0.384 0.298
I 0.618 0.718 0.202
I 0.836 0.853 0.758
I 0.572 0.010 0.563
Ra has 8 I at 3.56–4.00 Å; Ho has 6 I at 2.94–3.08 Å; In has 4 I at 2.68–2.84 Å.

The relaxation of S14 on the coarser k-mesh, printed by the script:
step    energy/eV  volume/Å³  force/(eV/Å)  pressure/GPa  cycles
   1  -1089.08248   1776.885        0.4051        -0.561      13
   2  -1089.10947    1741.58        0.4655        -0.333      12
   3  -1089.30743   1706.797        0.3032        -0.194      17
   4  -1089.39968   1688.219        0.1977        -0.011      18
   5  -1089.43823    1690.73         0.165         0.113      13
   6  -1089.42996   1708.339         0.238         0.039      16
   7  -1089.46127    1702.07        0.1573        -0.059      16
   8  -1089.46413   1690.253        0.1665        -0.109      40
   9  -1089.47471   1694.638        0.1542        -0.009      13
  10  -1089.46515   1705.873        0.1678         0.038      13
  11  -1089.46695   1688.802        0.2152          0.05       5
  12  -1089.45694   1694.638        0.1593        -0.012      10
  13  -1089.42629   1660.961        0.1792         0.255      11
  14  -1089.45939   1695.524        0.1496        -0.019      12
  15  -1089.44624   1699.648        0.1999        -0.047      12
  16  -1089.46629   1696.207        0.1514         0.032      12
  17  -1089.47108   1690.156         0.157         0.036      12
  18  -1089.44872   1699.459        0.1986        -0.039      13
  19  -1089.46862   1700.293         0.181         -0.07      13
  20  -1089.50327   1693.919        0.1262             0      13
  21   -1089.4881    1695.55        0.1686        -0.017      12
  22   -1089.4945   1701.126        0.1637        -0.069      12
  23  -1089.50804   1691.857        0.1487        -0.012       5
  24  -1089.49874   1689.437        0.1196         0.003      12
  25  -1089.50394    1701.96        0.1369        -0.046      12
  26  -1089.50724   1692.475        0.1379         -0.01      15
  27  -1089.50444   1688.799        0.1319         0.006      11
  28  -1089.50555   1699.727         0.139        -0.008      12
  29  -1089.50954   1692.215        0.1121        -0.015      12
  30  -1089.51091   1694.267        0.1505        -0.008      14
  31  -1089.50733   1689.537        0.1167             0      12
  32  -1089.51828   1694.211        0.0864        -0.003      11
  33   -1089.5227   1690.518        0.0798        -0.003      11
  34  -1089.52277   1689.107        0.0765         0.002      11
  35  -1089.52658   1695.557        0.1001         -0.02      11
  36  -1089.52408   1689.795          0.07         0.022      11
  37  -1089.52639   1689.902         0.068         0.005      11
  38  -1089.52967   1691.139        0.0297         0.006      11

VASP's OSZICAR for S14, on the final 3×3×2 k-mesh:
       N       E                     dE             d eps       ncg     rms          rms(c)
DAV:   1    -0.108953915250E+04   -0.10895E+04   -0.85744E+00  7320   0.110E+01    0.658E+00
DAV:   2    -0.108956020808E+04   -0.21056E-01   -0.58699E-01  7800   0.462E+00    0.473E+00
DAV:   3    -0.108955669936E+04    0.35087E-02   -0.11968E-01  7800   0.222E+00    0.924E-01
DAV:   4    -0.108955909153E+04   -0.23922E-02   -0.34057E-02  7755   0.783E-01    0.943E-01
DAV:   5    -0.108955935443E+04   -0.26290E-03   -0.36148E-03  7800   0.324E-01    0.952E-01
DAV:   6    -0.108955932152E+04    0.32904E-04   -0.82172E-04  7800   0.161E-01    0.719E-01
DAV:   7    -0.108955916852E+04    0.15301E-03   -0.20414E-03  7740   0.240E-01    0.763E-01
DAV:   8    -0.108955915225E+04    0.16266E-04   -0.67616E-04  6840   0.957E-02    0.559E-01
DAV:   9    -0.108955916163E+04   -0.93741E-05   -0.63344E-05  4950   0.421E-02
   1 F= -.10895592E+04 E0= -.10895592E+04  d E =-.266084E-11
